# More states and competing phases in DFT: Pd2SCl6

DFT here is VASP in r²SCAN+rVV10.

PdS2Cl8, as DFT relaxed it:
P21/c; a 6.232, b 7.015, c 12.292, α 90.0, β 99.7, γ 90.0
Pd 2d 0.500 0.500 0.000
S 4e 0.805 0.211 0.521
Cl 4e 0.337 0.395 0.146
Cl 4e 0.721 0.073 0.915
Cl 4e 0.189 0.663 0.333
Cl 4e 0.244 0.168 0.377
Pd has 6 S/Cl at 2.32–2.39 Å; S–Cl contacts of 2.00–2.01 Å.

The relaxation of PdS2Cl8 on the coarser k-mesh, printed by the script:
step   energy/eV  volume/Å³  force/(eV/Å)  pressure/GPa  cycles
   1  -175.10321     591.48        0.2352        -1.178      10
   2  -175.17769    579.729        0.2349        -1.071      11
   3  -175.31668    556.418        0.1635        -0.706      13
   4  -175.38265    536.388         0.084        -0.169      13
   5  -175.38966    529.651        0.0183         0.125      11

VASP's OSZICAR for PdS2Cl8, on the final 4×4×2 k-mesh:
       N       E                     dE             d eps       ncg     rms          rms(c)
DAV:   1    -0.175440801571E+03   -0.17544E+03   -0.41466E+00  4392   0.894E+00    0.321E+00
DAV:   2    -0.175416956573E+03    0.23845E-01   -0.27128E-01  7152   0.401E+00    0.227E+00
DAV:   3    -0.175415406868E+03    0.15497E-02   -0.58426E-02  6592   0.222E+00    0.103E+00
DAV:   4    -0.175414258797E+03    0.11481E-02   -0.21793E-02  6904   0.172E+00    0.251E-01
DAV:   5    -0.175413351054E+03    0.90774E-03   -0.35714E-03  6520   0.555E-01    0.143E-01
DAV:   6    -0.175413402276E+03   -0.51222E-04   -0.91815E-04  6840   0.135E-01    0.653E-02
DAV:   7    -0.175413397719E+03    0.45569E-05   -0.10122E-04  6760   0.106E-01    0.425E-02
DAV:   8    -0.175413397820E+03   -0.10083E-06   -0.24321E-05  4192   0.431E-02
   1 F= -.17541340E+03 E0= -.17541340E+03  d E =-.508598E-12

SCl4, as DFT relaxed it:
C2/c; a 15.999, b 9.499, c 14.641, α 90.0, β 117.2, γ 90.0
S 8f 0.642 0.527 0.318
S 8f 0.003 0.731 0.393
Cl 8f 0.738 0.524 0.474
Cl 8f 0.737 0.511 0.259
Cl 8f 0.628 0.749 0.307
Cl 8f 0.133 0.747 0.316
Cl 8f 0.500 0.513 0.372
Cl 8f 0.002 0.513 0.377
Cl 8f 0.895 0.746 0.431
Cl 8f 0.613 0.247 0.536
S–Cl contacts of 2.04–2.11 Å.

The relaxation of SCl4 on the coarser k-mesh, printed by the script:
step   energy/eV  volume/Å³  force/(eV/Å)  pressure/GPa  cycles
   1  -258.68229    1169.68        0.1414        -0.805       8
   2  -258.81041   1146.442        0.1426        -0.754      10
   3  -259.01904   1107.383        0.1426        -0.675      10
   4  -259.20623   1068.727        0.1333        -0.531      10
   5  -259.34972   1031.701        0.1079        -0.313      10
   6  -259.42099    995.692        0.0491         0.014      10
   7  -259.42295    989.717        0.0194         0.071      10

VASP's OSZICAR for SCl4, on the final 3×3×2 k-mesh:
       N       E                     dE             d eps       ncg     rms          rms(c)
DAV:   1    -0.259445671356E+03   -0.25945E+03   -0.65350E+00  3824   0.827E+00    0.449E+00
DAV:   2    -0.259412162309E+03    0.33509E-01   -0.18095E-01  4288   0.114E+00    0.261E+00
DAV:   3    -0.259415042958E+03   -0.28806E-02   -0.69068E-02  4256   0.609E-01    0.522E-01
DAV:   4    -0.259415360967E+03   -0.31801E-03   -0.77896E-03  4224   0.244E-01    0.193E-01
DAV:   5    -0.259415370483E+03   -0.95159E-05   -0.96923E-04  4392   0.768E-02    0.140E-01
DAV:   6    -0.259415400587E+03   -0.30104E-04   -0.22412E-04  4296   0.373E-02    0.280E-02
DAV:   7    -0.259415398113E+03    0.24730E-05   -0.16953E-05  2560   0.131E-02
   1 F= -.25941540E+03 E0= -.25941540E+03  d E =-.134519E-20
